# A search for the easiest hydrolysis for F2-1: ZrTa2In3F23

Its self-consistent runs, the preliminary ones and those for corrections included. Energies and band edges depend on the cutoff and k-points, and different programs and functionals share no zero
| Program | Functional | Cutoff (eV) | Cell | Å³/atom | k-points | Energy (eV) | Pressure (GPa) | Largest force (eV/Å) |
| --- | --- | --- | --- | --- | --- | --- | --- | --- |
| VASP | r2scan+rvv10 (spin) | 500 | In2F6 | 14.579 | 10 | −83.92895 |  | 0.0015 |
| VASP | r2scan+rvv10 | 600 | In2F6 | 13.988 | 6 | −83.92768 | −0.012 | 0.0068 |
| VASP | r2scan+rvv10 | 600 | In2F6 | 13.988 | 28 | −83.92786 | −0.014 | 0.0053 |
| VASP | r2scan+rvv10 (spin) | 500 | Ta4F20 | 15.264 | 8 | −342.43055 |  | 0.1129 |
| VASP | r2scan+rvv10 | 600 | Ta4F20 | 13.170 | 6 | −342.61876 | 0.038 | 0.0052 |
| VASP | r2scan+rvv10 | 600 | Ta4F20 | 13.170 | 24 | −342.61933 | 0.047 | 0.0048 |
| VASP | r2scan+rvv10 (spin) | 500 | Zr6In2F30 | 12.438 | 6 | −420.26617 |  | 0.0765 |
| VASP | r2scan+rvv10 | 600 | Zr6In2F30 | 12.275 | 4 | −420.28936 | −0.034 | 0.0046 |
| VASP | r2scan+rvv10 | 600 | Zr6In2F30 | 12.275 | 12 | −420.28766 | −0.033 | 0.0045 |
| VASP | r2scan+rvv10 (spin) | 500 | In4F12 | 11.541 | 10 | −167.97081 |  | 0.0857 |
| VASP | r2scan+rvv10 | 600 | In4F12 | 11.228 | 10 | −167.97014 | −0.034 | 0.0046 |
| VASP | r2scan+rvv10 | 600 | In4F12 | 11.228 | 30 | −167.97254 | 0.016 | 0.0064 |
| VASP | r2scan+rvv10 | 600 | O1H2 | 650.000 | 1 | −15.06425 | −0.002 | 0.0013 |
| VASP | r2scan+rvv10 | 600 | O1H2 | 650.000 | 1 | −15.06426 | −0.002 | 0.0012 |
| VASP | r2scan+rvv10 | 600 | F1H1 | 975.000 | 1 | −9.02222 | 0.001 | 0.0004 |
| VASP | r2scan+rvv10 (spin) | 500 | F6O2Ta2 | 13.352 | 14 | −164.20638 |  | 0.0975 |
| VASP | r2scan+rvv10 | 600 | F6O2Ta2 | 12.807 | 8 | −164.21545 | 0.048 | 0.0068 |
| VASP | r2scan+rvv10 | 600 | F6O2Ta2 | 12.807 | 36 | −164.21922 | −0.046 | 0.0040 |
| VASP | r2scan+rvv10 (spin) | 500 | In2O2F4H2 | 11.087 | 17 | −95.88196 |  | 0.0620 |
| VASP | r2scan+rvv10 | 600 | In2O2F4H2 | 11.093 | 12 | −95.87470 | −0.015 | 0.0060 |
| VASP | r2scan+rvv10 | 600 | In2O2F4H2 | 11.093 | 48 | −95.87563 | −0.099 | 0.0041 |
